# Searches of neighbouring compositions: K7Na7Tl7Ag7Hg8O18

DFT here is VASP in r²SCAN+rVV10. “The potential” is a learned interatomic potential.

KNaTl2O4, as DFT relaxed it:
R-3m; a 3.395, b 3.395, c 68.917, α 90.0, β 90.0, γ 120.0
K 6c 0.667 0.333 0.956
Na 6c 0.333 0.667 0.794
Tl 3a 0.000 0.000 0.000
Tl 6c 0.000 0.000 0.755
Tl 3b 0.667 0.333 0.833
O 6c 0.333 0.667 0.982
O 6c 0.333 0.667 0.738
O 6c 0.000 0.000 0.816
O 6c 0.667 0.333 0.893
K has 6 O at 2.69 Å; Na has 6 O at 2.45 Å; Tl has 6 O at 2.31 Å.

The relaxation of KNaTl2O4 on the coarser k-mesh, printed by the script:
step   energy/eV  volume/Å³  force/(eV/Å)  pressure/GPa  cycles
   1  -299.44539    226.783        0.3145         2.157      12
   2  -299.48929    229.358        0.0058         0.044      14

VASP's OSZICAR for KNaTl2O4, on the final 8×8×1 k-mesh:
       N       E                     dE             d eps       ncg     rms          rms(c)
DAV:   1    -0.299980218250E+03   -0.29998E+03   -0.45777E+00  6200   0.266E+01    0.290E+00
DAV:   2    -0.299566810083E+03    0.41341E+00   -0.49546E+00  6492   0.189E+01    0.220E+00
DAV:   3    -0.299501104693E+03    0.65705E-01   -0.27872E-01  6552   0.525E+00    0.872E-01
DAV:   4    -0.299496152900E+03    0.49518E-02   -0.12911E-01  6312   0.204E+00    0.453E-01
DAV:   5    -0.299493504515E+03    0.26484E-02   -0.77068E-03  6688   0.966E-01    0.215E-01
DAV:   6    -0.299491866004E+03    0.16385E-02   -0.28822E-03  6640   0.651E-01    0.721E-02
DAV:   7    -0.299491617459E+03    0.24854E-03   -0.12662E-03  6672   0.369E-01    0.588E-02
DAV:   8    -0.299491549510E+03    0.67950E-04   -0.26516E-04  6152   0.140E-01    0.519E-02
DAV:   9    -0.299491379160E+03    0.17035E-03   -0.13731E-04  6264   0.254E-01    0.136E-02
DAV:  10    -0.299491347946E+03    0.31214E-04   -0.11664E-04  6256   0.158E-01    0.158E-02
DAV:  11    -0.299491357102E+03   -0.91563E-05   -0.54943E-05  5616   0.560E-02    0.106E-02
DAV:  12    -0.299491355763E+03    0.13392E-05   -0.11996E-06  2760   0.214E-02
   1 F= -.29949136E+03 E0= -.29949136E+03  d E =-.322639E-76

KNaTl2O2, as DFT relaxed it:
Fmmm; a 7.005, b 9.173, c 15.531, α 90.0, β 90.0, γ 90.0
K 8d 0.250 0.000 0.750
Na 8g 0.788 0.000 0.000
Tl 16m 0.500 0.751 0.889
O 8e 0.250 0.250 0.000
O 8i 0.500 0.000 0.617
K has 2 O at 2.70 Å; Na has 4 O at 2.31–2.35 Å; Tl has 3 O at 2.30–2.46 Å.

The relaxation of KNaTl2O2 on the coarser k-mesh, printed by the script:
step   energy/eV  volume/Å³  force/(eV/Å)  pressure/GPa  cycles
   1  -269.76389    248.091        0.1873         0.558      12
   2  -269.75937    253.085        0.1881        -0.121      18
   3  -269.77285    249.484        0.0041        -0.005      17

VASP's OSZICAR for KNaTl2O2, on the final 5×5×3 k-mesh:
       N       E                     dE             d eps       ncg     rms          rms(c)
DAV:   1    -0.269825763340E+03   -0.26983E+03   -0.23343E+00  5400   0.149E+01    0.188E+00
DAV:   2    -0.269798742563E+03    0.27021E-01   -0.21585E-01  6224   0.503E+00    0.773E-01
DAV:   3    -0.269798258407E+03    0.48416E-03   -0.24419E-02  5760   0.146E+00    0.428E-01
DAV:   4    -0.269798571479E+03   -0.31307E-03   -0.70039E-03  6088   0.655E-01    0.138E-01
DAV:   5    -0.269798484240E+03    0.87239E-04   -0.13184E-03  6488   0.436E-01    0.934E-02
DAV:   6    -0.269798399590E+03    0.84650E-04   -0.25491E-04  6024   0.132E-01    0.512E-02
DAV:   7    -0.269798379134E+03    0.20457E-04   -0.10566E-04  5336   0.704E-02    0.153E-02
DAV:   8    -0.269798378200E+03    0.93341E-06   -0.13811E-05  3920   0.314E-02
   1 F= -.26979838E+03 E0= -.26979838E+03  d E =-.409001E-21

KNaAg2O2, as DFT relaxed it:
P-1; a 7.142, b 7.179, c 9.972, α 69.7, β 69.9, γ 83.1
K 2i 0.299 0.192 0.254
K 2i 0.305 0.818 0.593
Na 2i 0.651 0.156 0.926
Na 2i 0.354 0.146 0.756
Ag 2i 0.998 0.186 0.054
Ag 2i 0.691 0.504 0.078
Ag 2i 0.002 0.204 0.610
Ag 2i 0.684 0.495 0.577
O 2i 0.693 0.797 0.473
O 2i 0.306 0.191 0.983
O 2i 0.309 0.800 0.866
O 2i 0.303 0.806 0.323
K has 4 O at 2.61–2.77 Å; Na has 4 O at 2.30–2.36 Å; Ag has 2 O at 2.05–2.06 Å.

The relaxation of KNaAg2O2 on the coarser k-mesh, printed by the script:
step   energy/eV  volume/Å³  force/(eV/Å)  pressure/GPa  cycles
   1  -263.40991    459.208        0.1476         -0.47      10
   2   -263.4303    450.085        0.1537         0.367      15
   3  -263.44629    450.361        0.0234         0.049      13

VASP's OSZICAR for KNaAg2O2, on the final 4×4×3 k-mesh:
       N       E                     dE             d eps       ncg     rms          rms(c)
DAV:   1    -0.263545439875E+03   -0.26355E+03   -0.49554E+00 10952   0.139E+01    0.289E+00
DAV:   2    -0.263470770507E+03    0.74669E-01   -0.44659E-01 14072   0.489E+00    0.125E+00
DAV:   3    -0.263467971913E+03    0.27986E-02   -0.38121E-02 13408   0.151E+00    0.778E-01
DAV:   4    -0.263464325768E+03    0.36461E-02   -0.12025E-02 12192   0.814E-01    0.189E-01
DAV:   5    -0.263463909829E+03    0.41594E-03   -0.23301E-03 15744   0.309E-01    0.156E-01
DAV:   6    -0.263463932533E+03   -0.22704E-04   -0.23034E-04 12912   0.970E-02    0.129E-01
DAV:   7    -0.263463826885E+03    0.10565E-03   -0.10747E-04 10944   0.725E-02    0.604E-02
DAV:   8    -0.263463825083E+03    0.18023E-05   -0.18526E-05  7768   0.445E-02
   1 F= -.26346383E+03 E0= -.26346383E+03  d E =-.120575E-41

KNaHgO2, as DFT relaxed it:
C2/m; a 14.030, b 3.554, c 14.675, α 90.0, β 105.4, γ 90.0
K 4i 0.173 0.000 0.682
K 4i 0.167 0.000 0.406
Na 4i 0.327 0.500 0.847
Na 4i 0.180 0.000 0.928
Hg 2d 0.000 0.500 0.500
Hg 4i 0.008 0.500 0.778
Hg 2b 0.000 0.500 0.000
O 4i 0.145 0.500 0.537
O 4i 0.154 0.500 0.812
O 4i 0.362 0.000 0.742
O 4i 0.647 0.000 0.033
K has 5 O at 2.56–2.75 Å; Na has 5 O at 2.34–2.49 Å; Hg has 2 O at 1.96–1.98 Å.

The relaxation of KNaHgO2 on the coarser k-mesh, printed by the script:
step   energy/eV  volume/Å³  force/(eV/Å)  pressure/GPa  cycles
   1  -310.95976    359.471        0.2561        -0.267      12
   2  -310.97529    352.325        0.2596         0.528      14
   3  -310.98855    352.773        0.0226         0.088      14
   4  -310.98869    352.821        0.0069         0.067      13

VASP's OSZICAR for KNaHgO2, on the final 7×4×2 k-mesh:
       N       E                     dE             d eps       ncg     rms          rms(c)
DAV:   1    -0.311048275968E+03   -0.31105E+03   -0.38183E+00  9424   0.156E+01    0.333E+00
DAV:   2    -0.310993516140E+03    0.54760E-01   -0.34893E-01 11192   0.611E+00    0.154E+00
DAV:   3    -0.310991540925E+03    0.19752E-02   -0.61763E-02 12256   0.171E+00    0.818E-01
DAV:   4    -0.310988900907E+03    0.26400E-02   -0.10346E-02 13176   0.660E-01    0.298E-01
DAV:   5    -0.310988003947E+03    0.89696E-03   -0.21628E-03 12352   0.458E-01    0.209E-01
DAV:   6    -0.310987844847E+03    0.15910E-03   -0.61918E-04 10584   0.220E-01    0.114E-01
DAV:   7    -0.310987611597E+03    0.23325E-03   -0.16816E-04 10320   0.102E-01    0.358E-02
DAV:   8    -0.310987560070E+03    0.51527E-04   -0.61910E-05 10744   0.607E-02    0.165E-02
DAV:   9    -0.310987552769E+03    0.73011E-05   -0.18722E-05  7872   0.294E-02    0.115E-02
DAV:  10    -0.310987535115E+03    0.17654E-04   -0.25468E-06  5744   0.209E-02    0.490E-03
DAV:  11    -0.310987532243E+03    0.28726E-05   -0.38741E-06  5440   0.144E-02
   1 F= -.31098753E+03 E0= -.31098753E+03  d E =-.528526E-42

KTlO2, as DFT relaxed it:
R-3m; a 3.436, b 3.436, c 18.176, α 90.0, β 90.0, γ 120.0
K 3b 0.667 0.333 0.833
Tl 3a 0.000 0.000 0.000
O 6c 0.333 0.667 0.934
K has 6 O at 2.70 Å; Tl has 6 O at 2.32 Å.

The relaxation of KTlO2 on the coarser k-mesh, printed by the script:
step  energy/eV  volume/Å³  force/(eV/Å)  pressure/GPa  cycles
   1  -77.26533     62.829        0.0264        -1.082       7
   2  -77.26846     61.947        0.0017         0.049      10

VASP's OSZICAR for KTlO2, on the final 8×8×4 k-mesh:
       N       E                     dE             d eps       ncg     rms          rms(c)
DAV:   1    -0.772695827656E+02   -0.77270E+02   -0.73678E-01  4264   0.131E+01    0.111E+00
DAV:   2    -0.772691236426E+02    0.45912E-03   -0.61424E-02  6088   0.318E+00    0.497E-01
DAV:   3    -0.772688587802E+02    0.26486E-03   -0.33954E-03  5360   0.107E+00    0.253E-01
DAV:   4    -0.772690040745E+02   -0.14529E-03   -0.73137E-04  6184   0.390E-01    0.132E-01
DAV:   5    -0.772689948103E+02    0.92643E-05   -0.10059E-04  5304   0.201E-01    0.297E-02
DAV:   6    -0.772689960522E+02   -0.12419E-05   -0.68714E-06  5608   0.335E-02    0.119E-02
DAV:   7    -0.772689969894E+02   -0.93715E-06   -0.38286E-07  2968   0.132E-02
   1 F= -.77268997E+02 E0= -.77268997E+02  d E =-.129133E-92

NaTlO, as DFT relaxed it:
C2/m; a 11.673, b 3.421, c 5.933, α 90.0, β 111.3, γ 90.0
Na 4i 0.148 0.000 0.339
Tl 4i 0.114 0.500 0.825
O 4i 0.256 0.500 0.241
Na has 3 O at 2.32–2.33 Å; Tl has 3 O at 2.41–2.42 Å.

The relaxation of NaTlO on the coarser k-mesh, printed by the script:
step   energy/eV  volume/Å³  force/(eV/Å)  pressure/GPa  cycles
   1  -129.93325    113.088        0.0959        -0.346      10
   2   -129.9378     110.84        0.0935         0.275      11
   3  -129.94044    110.812        0.0317          0.02      12
   4  -129.94089    110.854        0.0302         -0.01      12
   5  -129.94295    110.933        0.0301        -0.069      12
   6  -129.94367    110.677        0.0275        -0.073      12
   7   -129.9444    110.336        0.0103          0.01      12

VASP's OSZICAR for NaTlO, on the final 7×4×4 k-mesh:
       N       E                     dE             d eps       ncg     rms          rms(c)
DAV:   1    -0.130011561126E+03   -0.13001E+03   -0.12126E+00  6876   0.123E+01    0.140E+00
DAV:   2    -0.129951960424E+03    0.59601E-01   -0.24536E-01  9432   0.444E+00    0.725E-01
DAV:   3    -0.129949053348E+03    0.29071E-02   -0.25041E-02  8396   0.168E+00    0.344E-01
DAV:   4    -0.129947592044E+03    0.14613E-02   -0.87492E-03  7536   0.918E-01    0.732E-02
DAV:   5    -0.129947453736E+03    0.13831E-03   -0.11093E-03  9008   0.398E-01    0.459E-02
DAV:   6    -0.129947345242E+03    0.10849E-03   -0.11546E-04  7360   0.114E-01    0.105E-02
DAV:   7    -0.129947294621E+03    0.50621E-04   -0.14805E-05  6584   0.304E-02    0.529E-03
DAV:   8    -0.129947277555E+03    0.17066E-04   -0.15155E-06  4072   0.169E-02    0.829E-04
DAV:   9    -0.129947279148E+03   -0.15925E-05   -0.39214E-07  3248   0.926E-03
   1 F= -.12994728E+03 E0= -.12994728E+03  d E =-.562877E-16

KAgO, as DFT relaxed it:
I4/mmm; a 9.759, b 9.759, c 5.392, α 90.0, β 90.0, γ 90.0
K 8j 0.000 0.320 0.500
Ag 8h 0.350 0.350 0.500
O 8i 0.203 0.500 0.500
K has 4 O at 2.65–2.71 Å; Ag has 2 O at 2.05 Å.

The relaxation of KAgO on the coarser k-mesh, printed by the script:
step   energy/eV  volume/Å³  force/(eV/Å)  pressure/GPa  cycles
   1  -141.43426    264.241        0.0371        -0.884       9
   2  -141.45407    258.991        0.0323        -0.229      13
   3  -141.45711    256.775        0.0127         0.012      13

VASP's OSZICAR for KAgO, on the final 5×4×4 k-mesh:
       N       E                     dE             d eps       ncg     rms          rms(c)
DAV:   1    -0.141505691589E+03   -0.14151E+03   -0.26603E+00  5472   0.124E+01    0.242E+00
DAV:   2    -0.141456990643E+03    0.48701E-01   -0.27709E-01  7728   0.606E+00    0.952E-01
DAV:   3    -0.141458470608E+03   -0.14800E-02   -0.36499E-02  7152   0.159E+00    0.663E-01
DAV:   4    -0.141458279014E+03    0.19159E-03   -0.83633E-03  7288   0.860E-01    0.262E-01
DAV:   5    -0.141457666750E+03    0.61226E-03   -0.25833E-03  7696   0.500E-01    0.132E-01
DAV:   6    -0.141457718368E+03   -0.51619E-04   -0.46162E-04  6768   0.121E-01    0.101E-01
DAV:   7    -0.141457712117E+03    0.62516E-05   -0.15861E-04  6976   0.117E-01    0.521E-02
DAV:   8    -0.141457722927E+03   -0.10810E-04   -0.26369E-05  5736   0.564E-02    0.167E-02
DAV:   9    -0.141457722691E+03    0.23587E-06   -0.39242E-06  3184   0.233E-02
   1 F= -.14145772E+03 E0= -.14145772E+03  d E =-.314008E-40

NaAgO, as DFT relaxed it:
I4/mmm; a 9.359, b 9.359, c 4.562, α 90.0, β 90.0, γ 90.0
Na 8j 0.660 0.000 0.500
Ag 8h 0.841 0.841 0.000
O 8i 0.311 0.000 0.000
Na has 4 O at 2.30–2.32 Å; Ag has 2 O at 2.06 Å.

The relaxation of NaAgO on the coarser k-mesh, printed by the script:
step   energy/eV  volume/Å³  force/(eV/Å)  pressure/GPa  cycles
   1  -122.18409    203.477        0.1376        -0.597      10
   2    -122.194    199.434        0.1421          0.46      10
   3  -122.20844    199.733        0.0227         0.116      12
   4  -122.20887    199.799        0.0051          0.08      15

VASP's OSZICAR for NaAgO, on the final 6×4×4 k-mesh:
       N       E                     dE             d eps       ncg     rms          rms(c)
DAV:   1    -0.122302329844E+03   -0.12230E+03   -0.25982E+00  6444   0.128E+01    0.212E+00
DAV:   2    -0.122212534501E+03    0.89795E-01   -0.28851E-01  7808   0.569E+00    0.932E-01
DAV:   3    -0.122211593541E+03    0.94096E-03   -0.14265E-02  7228   0.967E-01    0.519E-01
DAV:   4    -0.122208907025E+03    0.26865E-02   -0.61022E-03  6728   0.754E-01    0.601E-02
DAV:   5    -0.122208862901E+03    0.44124E-04   -0.82607E-04  8224   0.319E-01    0.373E-02
DAV:   6    -0.122208820817E+03    0.42084E-04   -0.10319E-04  7584   0.100E-01    0.206E-02
DAV:   7    -0.122208731217E+03    0.89600E-04   -0.31625E-05  5920   0.456E-02    0.838E-03
DAV:   8    -0.122208732831E+03   -0.16144E-05   -0.21234E-06  3400   0.263E-02
   1 F= -.12220873E+03 E0= -.12220873E+03  d E =-.685140E-71

Na2HgO2, as DFT relaxed it:
I4/mmm; a 3.347, b 3.347, c 13.242, α 90.0, β 90.0, γ 90.0
Na 4e 0.000 0.000 0.677
Hg 2a 0.000 0.000 0.000
O 4e 0.000 0.000 0.851
Na has 5 O at 2.30–2.40 Å; Hg has 2 O at 1.98 Å.

The relaxation of Na2HgO2 on the coarser k-mesh, printed by the script:
step  energy/eV  volume/Å³  force/(eV/Å)  pressure/GPa  cycles
   1   -73.0157     76.567        0.1333        -1.442       8
   2  -73.02547     75.045        0.1224        -0.499      12
   3  -73.02785     74.174        0.0039         0.153      12

VASP's OSZICAR for Na2HgO2, on the final 7×7×4 k-mesh:
       N       E                     dE             d eps       ncg     rms          rms(c)
DAV:   1    -0.730367700636E+02   -0.73037E+02   -0.76268E-01  4660   0.119E+01    0.135E+00
DAV:   2    -0.730283934913E+02    0.83766E-02   -0.53102E-02  6800   0.287E+00    0.761E-01
DAV:   3    -0.730263794518E+02    0.20140E-02   -0.45580E-03  6316   0.813E-01    0.212E-01
DAV:   4    -0.730259345898E+02    0.44486E-03   -0.39129E-04  6072   0.305E-01    0.367E-02
DAV:   5    -0.730258328689E+02    0.10172E-03   -0.41839E-05  6520   0.786E-02    0.160E-02
DAV:   6    -0.730257627722E+02    0.70097E-04   -0.37990E-06  4240   0.206E-02    0.756E-03
DAV:   7    -0.730257362096E+02    0.26563E-04   -0.14416E-06  3564   0.124E-02    0.188E-03
DAV:   8    -0.730257363989E+02   -0.18930E-06   -0.49586E-07  2868   0.103E-02
   1 F= -.73025736E+02 E0= -.73025736E+02  d E =-.114773E-48

The lowest states of the two searches for KNaHgO2, in the potential:
group  atoms  Å³/atom  meV/atom
C2/m      20    17.97       0.0
C2/m      10    17.97       0.5
C2/m      10    17.97       0.5
C2/m      20    17.93       0.9
C2/m      20    17.96       2.5
P-1       30    18.16       3.1
C2/m      30    17.98       3.7
Ibam      20    18.09       4.2
P1        30    18.03       5.0
P1        20    18.33       5.7
Cm        30    18.03       5.8
P1        15    18.39       5.9

The lowest of them:
C2/m; a 14.070, b 3.598, c 14.739, α 90.0, β 105.5, γ 90.0
K 4i 0.174 0.000 0.681
K 4i 0.167 0.000 0.407
Na 4i 0.328 0.500 0.847
Na 4i 0.180 0.000 0.927
Hg 2d 0.000 0.500 0.500
Hg 4i 0.008 0.500 0.775
Hg 2b 0.000 0.500 0.000
O 4i 0.144 0.500 0.537
O 4i 0.153 0.500 0.810
O 4i 0.363 0.000 0.740
O 4i 0.646 0.000 0.033
K has 5 O at 2.57–2.76 Å; Na has 5 O at 2.36–2.53 Å; Hg has 2 O at 1.95–1.97 Å.

The lowest states of the two searches for KNaTl2O2, in the potential:
group  atoms  Å³/atom  meV/atom
Fmmm      12    20.67       0.0
Cmm2      24    20.60       0.3
Fmmm      12    20.53       0.7
P-1       12    20.73       1.5
P-1       24    20.59       2.2
P21       12    20.76       2.3
P1        12    20.75       2.3
P-1       12    20.34       2.6
Pmc21     12    20.33       2.6
P-1       12    20.47       2.7
P21/m     24    20.45       5.1
Pm        24    20.59       7.7

The lowest of them:
Fmmm; a 6.981, b 9.181, c 15.483, α 90.0, β 90.0, γ 90.0
K 8d 0.250 0.000 0.750
Na 8g 0.785 0.000 0.000
Tl 16m 0.500 0.749 0.889
O 8e 0.250 0.250 0.000
O 8i 0.500 0.000 0.617
K has 2 O at 2.69 Å; Na has 4 O at 2.31–2.36 Å; Tl has 3 O at 2.28–2.45 Å.

The lowest states of the two searches for KNaTl2O4, in the potential:
group    atoms  Å³/atom  meV/atom
R-3m        16    14.17       0.0
R-3m        16    14.17       0.0
R-3m         8    14.18       0.0
R-3m         8    14.18       0.0
R-3m        16    14.17       1.6
P63/mmc     16    14.17       1.6
R3m         32    14.22       7.5
R3m         16    14.24       8.2
R3m         16    14.24       8.2
R3m         16    14.20       8.2
R3m         16    14.20       8.2
R3m         16    14.24       8.2

The lowest of them:
R-3m; a 3.373, b 3.373, c 69.034, α 90.0, β 90.0, γ 120.0
K 6c 0.667 0.333 0.956
Na 6c 0.333 0.667 0.794
Tl 3a 0.000 0.000 0.000
Tl 6c 0.000 0.000 0.755
Tl 3b 0.667 0.333 0.833
O 6c 0.333 0.667 0.983
O 6c 0.333 0.667 0.738
O 6c 0.000 0.000 0.816
O 6c 0.667 0.333 0.894
K has 6 O at 2.69 Å; Na has 6 O at 2.46 Å; Tl has 6 O at 2.29 Å.

The lowest states of the two searches for KNaTl2O3, in the potential:
group  atoms  Å³/atom  meV/atom
Pnma      28    17.06       0.0
Pnma      28    17.06       0.0
R3m        7    16.33      17.6
Pm        28    17.25      20.6
Pm        28    17.25      20.6
Pm        28    17.16      20.8
Pm        28    17.16      20.8
Pm        28    17.14      22.0
P3m1      14    16.30      22.0
P1        42    18.08      22.9
P1        42    18.08      23.1
Pm        28    18.07      23.6

The lowest of them:
Pnma; a 11.520, b 3.469, c 11.954, α 90.0, β 90.0, γ 90.0
K 4c 0.156 0.250 0.808
Na 4c 0.898 0.750 0.691
Tl 4c 0.123 0.750 0.535
Tl 4c 0.127 0.750 0.085
O 4c 0.772 0.750 0.545
O 4c 0.756 0.750 0.832
O 4c 0.006 0.250 0.609
K has 5 O at 2.67–2.94 Å; Na has 4 O at 2.27–2.35 Å; Tl has 3 or 6 O at 2.20–2.41 Å.

The lowest states of the two searches for KNaTlHgO3, in the potential:
group  atoms  Å³/atom  meV/atom
P-1       14    17.93       0.0
P-1       14    17.91       0.1
P-1       28    17.91       0.1
P-1       14    17.89       0.1
P1        28    17.78       7.0
P1        14    17.38       9.1
P2        14    17.27       9.5
P1        14    17.41      11.2
Cm        14    17.92      11.3
P1        28    17.40      15.2
P1        28    16.89      16.3
Cm        14    17.41      18.5

The lowest of them:
P-1; a 3.485, b 8.190, c 8.829, α 86.2, β 89.3, γ 86.7
K 2i 0.433 0.339 0.594
Na 2i 0.556 0.577 0.839
Tl 2i 0.981 0.149 0.918
Hg 2i 0.013 0.869 0.663
O 2i 0.052 0.628 0.665
O 2i 0.972 0.111 0.671
O 2i 0.459 0.310 0.925
K has 6 O at 2.59–2.91 Å; Na has 4 O at 2.31–2.35 Å; Tl has 3 O at 2.18–2.22 Å; Hg has 2 O at 1.97–1.99 Å.

The lowest states of the two searches for KNaTl2HgO4, in the potential:
group  atoms  Å³/atom  meV/atom
P21/m     18    15.53       0.0
P21/m     18    16.85       0.5
Pm        18    16.81       1.9
Pm        18    15.72       6.3
P1        18    15.82      12.1
Pm        18    15.77      14.8
Pm        18    17.61      15.6
Pm        18    17.61      16.0
Cm         9    17.14      16.0
Cm         9    17.04      19.6
P-1       18    16.07      23.4
P1        18    16.57      26.4

The lowest of them:
P21/m; a 6.217, b 3.355, c 13.744, α 90.0, β 102.8, γ 90.0
K 2e 0.626 0.750 0.607
Na 2e 0.115 0.750 0.197
Tl 2e 0.124 0.250 0.607
Tl 2e 0.595 0.250 0.177
Hg 2e 0.776 0.250 0.019
O 2e 0.478 0.250 0.728
O 2e 0.789 0.250 0.488
O 2e 0.958 0.250 0.298
O 2e 0.186 0.250 0.088
K has 6 O at 2.62–2.69 Å; Na has 5 O at 2.35–2.51 Å; Tl has 4 or 6 O at 2.23–2.57 Å; Hg has 3 O at 2.28–2.51 Å.

The lowest states of the two searches for KNaTlHgO2, in the potential:
group  atoms  Å³/atom  meV/atom
Pm        12    19.60       0.0
Pm        12    19.64       0.6
Cm        12    19.60       0.7
P1        24    20.08       5.8
Pm        24    20.37       6.1
Pm        24    20.32       6.2
Cm        24    20.46       7.3
Pm        24    20.07       8.1
Pm        24    20.51      13.8
P1        12    20.30      14.9
P1        24    21.12      15.8
Pm        24    21.16      18.8

The lowest of them:
Pm; a 6.160, b 3.448, c 11.195, α 90.0, β 98.5, γ 90.0
K 1b 0.122 0.500 0.651
K 1a 0.131 0.000 0.181
Na 1b 0.368 0.500 0.422
Na 1b 0.585 0.500 0.159
Tl 1a 0.382 0.000 0.918
Tl 1b 0.874 0.500 0.926
Hg 1a 0.638 0.000 0.686
Hg 1a 0.821 0.000 0.400
O 1a 0.131 0.000 0.474
O 1a 0.520 0.000 0.311
O 1a 0.739 0.000 0.044
O 1b 0.247 0.500 0.033
K has 2 or 4 O at 2.57–2.66 Å; Na has 4 or 5 O at 2.34–2.50 Å; Tl has 3 O at 2.37–2.43 Å; Hg has 0 or 2 O at 1.97 Å.

The lowest states of the two searches for KNaTlAgO2, in the potential:
group  atoms  Å³/atom  meV/atom
Cm         6    19.46       0.0
Cm         6    19.46       0.0
P2/m      12    19.53       1.3
P1        18    19.68       5.7
P-1       12    18.51       6.3
P1        24    19.76      10.4
P-1       24    19.79      11.4
Pc        12    18.15      12.2
Pc        12    18.16      12.2
C2/m      12    19.30      18.9
P1        18    19.44      22.1
P1        24    19.70      24.1

The lowest of them:
Cm; a 12.283, b 3.629, c 5.629, α 90.0, β 111.4, γ 90.0
K 2a 0.917 0.500 0.431
Na 2a 0.694 0.500 0.655
Tl 2a 0.645 0.000 0.152
Ag 2a 0.910 0.000 0.922
O 2a 0.784 0.000 0.566
O 2a 0.544 0.500 0.275
K has 4 O at 2.73 Å; Na has 3 O at 2.26–2.27 Å; Tl has 3 O at 2.33–2.44 Å; Ag has 2 O at 2.04–2.06 Å.

The lowest states of the two searches for KNaAg2O2, in the potential:
group    atoms  Å³/atom  meV/atom
P-1         24    19.13       0.0
C2          24    19.11       0.4
Cm          24    19.20       0.6
P1          24    19.41      14.8
P1          24    19.40      14.8
Cm          24    19.49      16.5
P42/mmc     24    19.64      20.9
Cmcm        24    19.61      26.4
Pm          24    19.65      26.9
Pmm2        24    19.64      27.2
Cm          24    19.66      27.2
Immm        12    19.68      28.4

The lowest of them:
P-1; a 7.208, b 7.230, c 9.984, α 69.8, β 70.1, γ 83.2
K 2i 0.306 0.188 0.252
K 2i 0.311 0.820 0.592
Na 2i 0.650 0.155 0.925
Na 2i 0.354 0.148 0.756
Ag 2i 0.999 0.190 0.054
Ag 2i 0.696 0.504 0.076
Ag 2i 0.001 0.204 0.605
Ag 2i 0.691 0.496 0.575
O 2i 0.697 0.796 0.474
O 2i 0.304 0.194 0.982
O 2i 0.304 0.799 0.869
O 2i 0.302 0.803 0.326
K has 4 O at 2.62–2.77 Å; Na has 4 O at 2.30–2.40 Å; Ag has 2 O at 2.05–2.06 Å.

The lowest states of the two searches for KNaTlAgHg2O3, in the potential:
group  atoms  Å³/atom  meV/atom
Pm         9    17.27       0.0
P1        18    17.74       4.8
P1        36    17.67       7.3
P1        27    17.30       7.5
Pm         9    17.31       7.8
P1         9    17.54       9.1
P1        36    18.46      19.3
Cm        18    18.46      19.3
P1        36    18.44      19.7
Cm        18    18.44      19.7
P1        18    18.46      21.6
P1        36    18.05      22.7

The lowest of them:
Pm; a 5.913, b 3.461, c 7.750, α 90.0, β 101.6, γ 90.0
K 1b 0.369 0.500 0.379
Na 1a 0.427 0.000 0.009
Tl 1a 0.849 0.000 0.341
Ag 1a 0.753 0.000 0.691
Hg 1b 0.920 0.500 0.985
Hg 1b 0.139 0.500 0.711
O 1b 0.657 0.500 0.156
O 1a 0.371 0.000 0.676
O 1a 0.107 0.000 0.167
K has 5 O at 2.66–2.87 Å; Na has 4 O at 2.35–2.54 Å; Tl has 3 O at 2.23–2.39 Å; Ag has 1 O at 2.23 Å; Hg has 2 or 3 O at 2.24–2.36 Å.
